# Powder patterns and thermal motion: Ba2AuF7, polymorph S6

DFT here is VASP in r²SCAN+rVV10.

The nominal charges in Ba2AuF7 are Ba +2, Au +3 and F -1.

Conventional cell of polymorph S6 at 300 K, from DFT's static cell and the learned potential's expansion by zero-point and thermal motion together
| Space group | a (Å) | b | c | α (°) | β | γ |
| --- | --- | --- | --- | --- | --- | --- |
| P2_1/c | 9.764 | 4.509 | 7.655 | 90.0 | 94.2 | 90.0 |

Its highest X-ray peaks from 2θ = 3.1° to 70°, simulated for a wavelength of 1.5406 Å and lines 0.12° wide, each given by the reflection that adds the most at its top, and how far the learned potential's own cell would shift that
| h k l | d (Å) | 2θ (°) | Peak's height (highest = 100) | Shift in 2θ (°) |
| --- | --- | --- | --- | --- |
| 1 0 −2 | 3.646 | 24.39 | 54 | 0.31 |
| 1 1 1 | 3.561 | 24.99 | 100 | −0.16 |
| 3 0 0 | 3.246 | 27.46 | 41 | −0.26 |
| 2 1 −1 | 3.092 | 28.85 | 52 | −0.22 |
| 0 1 3 | 2.216 | 40.68 | 41 | 0.35 |
| 4 1 1 | 2.029 | 44.63 | 25 | −0.38 |

Mean square displacements in S6 at 300 K, in the learned potential (Å²)
| F | Ba | Au |
| --- | --- | --- |
| 0.0283 | 0.0143 | 0.0141 |

Limits and warnings
Texture, absorption, anomalous scattering and diffuse scattering are left out.
In S6 52% of the rms force at 600 K isn't harmonic, so its values at that temperature and above are rough.
For Ba in S6 47% of the rms force isn't harmonic at 300 K, so that element's motion is rough from there.
No separate long-range electric term is added to the phonons, so the splitting of longitudinal from transverse optical modes is missing at Γ and rough near it.
